# Searches of neighbouring compositions: MgGa2Ge20

DFT here is VASP in r²SCAN+rVV10. “The potential” is a learned interatomic potential.

The lowest states of the two searches for MgGa3Ge, in the potential:
group  atoms  Å³/atom  meV/atom
Pma2      20    19.31       0.0
Pnma      20    20.31       8.0
Pc        40    19.48      10.6
P21/c     40    19.44      10.9
P1        20    19.37      11.5
P1        40    19.48      11.7
P-1       40    19.48      11.7
P1        40    19.50      12.0
P1        40    19.50      12.0
P1        40    19.54      12.6
Cc        40    19.57      12.9
P1        40    19.58      13.1

The lowest of them:
Pma2; a 10.718, b 5.980, c 6.027, α 90.0, β 90.0, γ 90.0
Mg 2c 0.250 0.892 0.577
Mg 2b 0.500 0.500 0.449
Ga 4d 0.470 0.721 0.872
Ga 4d 0.121 0.152 0.181
Ga 2c 0.250 0.380 0.774
Ga 2c 0.250 0.788 0.047
Ge 2a 0.500 0.000 0.536
Ge 2c 0.250 0.491 0.341
Mg has 8 or 11 neighbours at 2.76–3.28 Å; Ga has 6 to 12 neighbours at 2.51–3.40 Å; Ge has 7 or 8 neighbours at 2.51–3.04 Å.

The lowest states of the two searches for MgGa4Ge, in the potential:
group  atoms  Å³/atom  meV/atom
P21/c     24    18.92       0.0
Pmn21     12    19.11       0.9
P21       12    19.08       1.1
C2/m      12    18.96       1.4
P3m1       6    19.35       1.8
P3m1       6    19.35       1.8
Cm        24    19.15       3.2
P1        24    19.17       4.3
Imm2      12    19.35       4.6
P1        24    19.18       4.7
P1        36    19.17       4.9
Cm        18    19.23       5.7

The lowest of them:
Pc; a 5.603, b 5.564, c 15.517, α 90.0, β 110.1, γ 90.0
Mg 2a 0.292 0.236 0.753
Mg 2a 0.732 0.736 0.753
Ga 2a 0.316 0.962 0.581
Ga 2a 0.850 0.926 0.937
Ga 2a 0.773 0.845 0.574
Ga 2a 0.709 0.460 0.926
Ga 2a 0.711 0.333 0.614
Ga 2a 0.251 0.343 0.932
Ga 2a 0.176 0.428 0.569
Ga 2a 0.314 0.831 0.892
Ge 2a 0.197 0.733 0.709
Ge 2a 0.827 0.233 0.797
Mg has 10 neighbours at 2.84–3.28 Å; Ga has 8 to 11 neighbours at 2.63–3.28 Å; Ge has 8 neighbours at 2.64–2.91 Å.

The lowest states of the two searches for Mg2Ga4Ge, in the potential:
group  atoms  Å³/atom  meV/atom
P1        28    19.07       0.0
Cm        14    19.07       0.5
Cm        14    19.07       0.5
Imm2      14    18.99       0.7
Imm2      14    18.99       0.7
P1        28    19.07       0.8
Cm        14    18.99       1.0
P1        28    19.04       1.2
P1        28    19.04       1.2
Cm        14    19.07       2.2
P1        28    19.01       3.6
Cm        28    19.12       4.0

The lowest of them:
P1; a 7.092, b 7.104, c 11.203, α 79.9, β 79.8, γ 76.1
Mg 0.446 0.847 0.151
Mg 0.845 0.452 0.152
Mg 0.641 0.051 0.352
Mg 0.047 0.644 0.349
Mg 0.948 0.351 0.647
Mg 0.352 0.950 0.647
Mg 0.155 0.556 0.849
Mg 0.555 0.155 0.848
Ga 0.883 0.291 0.407
Ga 0.440 0.439 0.258
Ga 0.239 0.239 0.056
Ga 0.636 0.638 0.362
Ga 0.049 0.060 0.239
Ga 0.607 0.207 0.090
Ga 0.207 0.607 0.090
Ga 0.250 0.258 0.442
Ga 0.395 0.799 0.910
Ga 0.946 0.946 0.757
Ga 0.743 0.744 0.556
Ga 0.798 0.395 0.911
Ga 0.359 0.360 0.639
Ga 0.110 0.704 0.592
Ga 0.702 0.111 0.593
Ga 0.764 0.763 0.942
Ge 0.287 0.890 0.404
Ge 0.847 0.852 0.151
Ge 0.152 0.154 0.848
Ge 0.559 0.558 0.744
Mg has 12 to 14 neighbours at 2.84–3.69 Å; Ga has 8 or 9 neighbours at 2.55–3.00 Å; Ge has 8 or 9 neighbours at 2.58–2.96 Å.

The lowest of them:
R3; a 11.191, b 11.191, c 10.361, α 90.0, β 90.0, γ 120.0
Mg 9b 0.621 0.109 0.457
Mg 3a 0.000 0.000 0.553
Ga 3a 0.000 0.000 0.284
Ga 9b 0.087 0.465 0.617
Ga 9b 0.800 0.052 0.644
Ga 3a 0.000 0.000 0.987
Ge 9b 0.192 0.956 0.705
Ge 9b 0.823 0.056 0.389
Mg has 10 neighbours at 2.69–3.08 Å; Ga has 6 to 8 neighbours at 2.53–3.08 Å; Ge has 6 or 7 neighbours at 2.53–2.90 Å.

The lowest states of the two searches for Mg2Ga3Ge, in the potential:
group  atoms  Å³/atom  meV/atom
Pm        24    19.08       0.0
P1        24    18.98       1.3
P1        24    18.98       1.3
P1        24    19.01       1.3
P1        24    18.98       1.4
P1        48    19.01       1.6
P1        48    19.01       1.8
P1        48    19.01       1.9
Pm        24    19.05       2.7
Pm        24    19.07       2.7
Pc        12    18.99       3.3
P1        24    19.00       5.4

The lowest of them:
Pm; a 6.972, b 4.099, c 16.024, α 90.0, β 90.4, γ 90.0
Mg 1a 0.336 0.000 0.577
Mg 1a 0.285 0.000 0.281
Mg 1a 0.670 0.000 0.425
Mg 1a 0.715 0.000 0.723
Mg 1a 0.783 0.000 0.221
Mg 1a 0.834 0.000 0.925
Mg 1a 0.166 0.000 0.076
Mg 1a 0.211 0.000 0.777
Ga 1b 0.356 0.500 0.442
Ga 1b 0.154 0.500 0.943
Ga 1b 0.438 0.500 0.157
Ga 1b 0.849 0.500 0.058
Ga 1a 0.913 0.000 0.570
Ga 1a 0.090 0.000 0.433
Ga 1b 0.558 0.500 0.848
Ga 1b 0.654 0.500 0.561
Ga 1b 0.068 0.500 0.191
Ga 1b 0.053 0.500 0.653
Ga 1b 0.568 0.500 0.309
Ga 1a 0.412 0.000 0.930
Ge 1b 0.431 0.500 0.694
Ge 1a 0.581 0.000 0.071
Ge 1b 0.933 0.500 0.809
Ge 1b 0.940 0.500 0.343
Mg has 12 to 14 neighbours at 2.78–3.56 Å; Ga has 8 to 11 neighbours at 2.54–3.38 Å; Ge has 8 to 10 neighbours at 2.54–3.31 Å.

The lowest states of the two searches for Mg2Ga2Ge, in the potential:
group  atoms  Å³/atom  meV/atom
R-3m       5    19.87       0.0
R-3m       5    19.87       0.0
Cm        20    20.35      11.5
C2/m      20    20.45      11.8
P21       20    19.26      12.1
P21       20    19.26      12.1
P-1       10    20.10      12.3
R-3m      15    20.48      12.5
P1        20    19.30      14.9
C2        20    20.07      15.7
Pna21     20    19.73      16.5
P1        20    19.82      20.2

The lowest of them:
R-3m; a 4.422, b 4.422, c 17.599, α 90.0, β 90.0, γ 120.0
Mg 6c 0.000 0.000 0.106
Ga 6c 0.333 0.667 0.320
Ge 3b 0.333 0.667 0.167
Mg has 12 neighbours at 2.77–3.32 Å; Ga has 10 neighbours at 2.60–3.31 Å; Ge has 8 neighbours at 2.70–2.77 Å.

The lowest states of the two searches for Mg2Ga3Ge2, in the potential:
group  atoms  Å³/atom  meV/atom
P1        42    19.48       0.0
P1        42    19.50       0.0
P1        42    19.49       0.5
P1        42    19.44       0.7
P1        42    19.49       1.3
P1        42    19.54       2.8
Pm        28    19.15       6.5
Cm        14    19.14       8.4
Cm        14    19.25       9.1
P1        28    19.17       9.9
Pm        28    19.12      10.0
P-1       28    20.34      10.3

The lowest of them:
P1; a 8.379, b 10.601, c 11.386, α 117.4, β 111.2, γ 90.4
Mg 0.224 0.644 0.010
Mg 0.797 0.004 0.122
Mg 0.420 0.889 0.361
Mg 0.502 0.365 0.981
Mg 0.893 0.033 0.876
Mg 0.321 0.125 0.644
Mg 0.722 0.647 0.992
Mg 0.730 0.741 0.498
Mg 0.886 0.888 0.358
Mg 0.954 0.371 0.978
Mg 0.268 0.998 0.110
Mg 0.796 0.130 0.640
Ga 0.605 0.737 0.719
Ga 0.985 0.264 0.501
Ga 0.382 0.530 0.265
Ga 0.115 0.283 0.261
Ga 0.253 0.765 0.517
Ga 0.844 0.503 0.735
Ga 0.568 0.495 0.486
Ga 0.166 0.169 0.846
Ga 0.056 0.846 0.177
Ga 0.095 0.747 0.732
Ga 0.491 0.270 0.499
Ga 0.877 0.529 0.279
Ga 0.631 0.269 0.259
Ga 0.239 0.517 0.510
Ga 0.363 0.497 0.743
Ga 0.899 0.500 0.504
Ga 0.485 0.049 0.880
Ga 0.536 0.847 0.140
Ge 0.789 0.240 0.087
Ge 0.048 0.921 0.625
Ge 0.124 0.372 0.781
Ge 0.940 0.796 0.913
Ge 0.177 0.112 0.377
Ge 0.595 0.643 0.200
Ge 0.299 0.250 0.112
Ge 0.560 0.941 0.641
Ge 0.625 0.356 0.780
Ge 0.430 0.798 0.881
Ge 0.668 0.096 0.367
Ge 0.106 0.639 0.227
Mg has 8 to 13 neighbours at 2.68–3.49 Å; Ga has 5 to 10 neighbours at 2.50–3.49 Å; Ge has 6 to 9 neighbours at 2.50–3.27 Å.

The lowest states of the two searches for Mg3Ga4Ge2, in the potential:
group  atoms  Å³/atom  meV/atom
P1        36    19.04       0.0
P-62m      9    18.97       3.8
P-62m      9    18.98       3.8
C2/m       9    19.59       5.0
C2/m       9    19.59       5.0
P1        54    19.07       6.3
Amm2       9    19.08       6.5
Amm2       9    19.08       6.5
P1        27    19.07       7.5
Pm        18    19.07       8.7
P1        27    19.03      10.5
Cm        18    19.02      11.3

The lowest of them:
P1; a 8.332, b 8.413, c 10.849, α 76.4, β 77.7, γ 69.6
Mg 0.519 0.295 0.725
Mg 0.817 0.038 0.934
Mg 0.787 0.065 0.450
Mg 0.143 0.359 0.599
Mg 0.143 0.401 0.119
Mg 0.537 0.267 0.197
Mg 0.460 0.744 0.776
Mg 0.877 0.602 0.867
Mg 0.840 0.629 0.391
Mg 0.199 0.917 0.546
Mg 0.187 0.970 0.061
Mg 0.480 0.691 0.259
Ga 0.713 0.937 0.724
Ga 0.892 0.275 0.051
Ga 0.574 0.851 0.975
Ga 0.034 0.258 0.402
Ga 0.151 0.038 0.785
Ga 0.894 0.167 0.652
Ga 0.492 0.366 0.446
Ga 0.177 0.288 0.874
Ga 0.765 0.493 0.667
Ga 0.836 0.709 0.108
Ga 0.635 0.406 0.917
Ga 0.095 0.809 0.347
Ga 0.211 0.589 0.725
Ga 0.950 0.721 0.594
Ga 0.541 0.927 0.390
Ga 0.125 0.734 0.929
Ge 0.446 0.067 0.597
Ge 0.786 0.404 0.259
Ge 0.395 0.622 0.048
Ge 0.223 0.485 0.326
Ge 0.496 0.618 0.543
Ge 0.835 0.960 0.210
Ge 0.445 0.175 0.997
Ge 0.274 0.041 0.272
Mg has 11 or 12 neighbours at 2.77–3.62 Å; Ga has 9 neighbours at 2.59–3.12 Å; Ge has 8 or 9 neighbours at 2.59–3.25 Å.

The lowest states of the two searches for MgGa3Ge2, in the potential:
group   atoms  Å³/atom  meV/atom
P1         24    21.54       0.0
P1         24    21.54       0.4
P1         24    21.57       0.6
P1         48    21.48       2.0
P1         24    21.67       2.5
P1         24    21.36       2.6
P21        12    19.45      11.9
Cm         12    19.45      12.1
P-421m     12    19.45      12.2
P1         24    19.41      18.1
P1         24    19.42      19.4
P1         24    19.46      19.4

The lowest of them:
P1; a 5.849, b 7.260, c 13.258, α 89.8, β 89.9, γ 66.6
Mg 0.496 0.005 0.006
Mg 0.502 0.504 0.753
Mg 0.006 0.998 0.502
Mg 0.997 0.504 0.251
Ga 0.061 0.818 0.703
Ga 0.381 0.187 0.804
Ga 0.832 0.400 0.597
Ga 0.735 0.608 0.910
Ga 0.002 0.003 0.999
Ga 0.432 0.695 0.560
Ga 0.558 0.816 0.199
Ga 0.868 0.191 0.304
Ga 0.332 0.403 0.093
Ga 0.224 0.610 0.410
Ga 0.494 0.013 0.503
Ga 0.165 0.121 0.158
Ge 0.007 0.499 0.752
Ge 0.298 0.886 0.849
Ge 0.678 0.118 0.655
Ge 0.621 0.307 0.945
Ge 0.495 0.503 0.253
Ge 0.779 0.888 0.350
Ge 0.923 0.701 0.061
Ge 0.108 0.313 0.445
Mg has 10 neighbours at 2.68–2.96 Å; Ga has 6 neighbours at 2.49–2.96 Å; Ge has 6 neighbours at 2.49–2.94 Å.

The lowest states of the two searches for MgGa2Ge3, in the potential:
group  atoms  Å³/atom  meV/atom
Cm        24    21.19       0.0
Cc        48    21.33       0.1
Cmc21     24    21.36       0.5
Cmc21     24    21.36       0.5
P1        24    21.28       1.3
Cm        24    21.13       4.1
Cm        24    21.38       6.3
Cm        24    21.38       6.3
Cm        24    21.28       6.9
P1        24    21.29       7.0
Cm        24    21.28       7.7
Cm        24    21.27       8.5

The lowest of them:
Cm; a 22.585, b 4.115, c 10.942, α 90.0, β 90.3, γ 90.0
Mg 2a 0.481 0.000 0.332
Mg 2a 0.193 0.000 0.211
Mg 2a 0.023 0.500 0.880
Mg 2a 0.319 0.500 0.709
Ga 2a 0.349 0.000 0.240
Ga 2a 0.022 0.000 0.630
Ga 2a 0.393 0.000 0.874
Ga 2a 0.111 0.500 0.379
Ga 2a 0.489 0.500 0.107
Ga 2a 0.253 0.500 0.000
Ga 2a 0.256 0.000 0.501
Ga 2a 0.093 0.000 0.033
Ge 2a 0.156 0.500 0.743
Ge 2a 0.420 0.500 0.540
Ge 2a 0.071 0.000 0.275
Ge 2a 0.216 0.000 0.710
Ge 2a 0.430 0.000 0.091
Ge 2a 0.289 0.500 0.213
Ge 2a 0.438 0.500 0.782
Ge 2a 0.284 0.000 0.891
Ge 2a 0.221 0.500 0.396
Ge 2a 0.367 0.000 0.469
Ge 2a 0.144 0.500 0.968
Ge 2a 0.075 0.500 0.595
Mg has 10 or 13 neighbours at 2.81–3.42 Å; Ga has 4 to 7 neighbours at 2.41–3.21 Å; Ge has 4 to 7 neighbours at 2.41–3.12 Å.
